# Phonons of XeF2 in DFT: RbXeF3

Calculated with VASP (r²SCAN+rVV10) and phonopy.

## The displacements

| Run | Atom | Displacement (Å) | Energy above the undisplaced cell (meV) | Restoring force over displacement (eV/Å²) | Electronic steps |
| --- | --- | --- | --- | --- | --- |
| 1 | F 1 | −0.0153 0.0000 0.0129 | 1.33 | 7.658 | 11 |
| 2 | Xe 33 | −0.0153 0.0000 0.0129 | 3.09 | 15.428 | 11 |
| 3 | F 1 | 0.0153 −0.0000 −0.0129 | 1.66 | 7.350 | 10 |
| 4 | Xe 33 | 0.0153 −0.0000 −0.0129 | 3.09 | 15.428 | 11 |

## The run that the report quotes

```
DAV:   5    -0.494974297822E+03    0.31851E-03   -0.26590E-03   528   0.218E-01    0.949E-02
DAV:   6    -0.494974296262E+03    0.15597E-05   -0.12087E-03   680   0.145E-01    0.344E-02
DAV:   7    -0.494974348909E+03   -0.52647E-04   -0.54602E-05   584   0.304E-02    0.183E-02
DAV:   8    -0.494974354824E+03   -0.59150E-05   -0.11361E-05   536   0.255E-02    0.507E-03
DAV:   9    -0.494974359942E+03   -0.51181E-05   -0.41593E-06   336   0.767E-03    0.178E-03
DAV:  10    -0.494974361777E+03   -0.18342E-05   -0.75370E-07   280   0.454E-03    0.724E-04
DAV:  11    -0.494974361624E+03    0.15293E-06   -0.33418E-07   280   0.427E-03
   1 F= -.49497436E+03 E0= -.49497436E+03  d E =-.277135E-26
```

```
  FREE ENERGIE OF THE ION-ELECTRON SYSTEM (eV)
  ---------------------------------------------------
  free  energy   TOTEN  =      -494.97436162 eV

  energy  without entropy=     -494.97436162  energy(sigma->0) =     -494.97436162
 POSITION                                       TOTAL-FORCE (eV/Angst)
 -----------------------------------------------------------------------------------
     -8.30816      0.00000      5.00915         0.032574     -0.000000     -0.166452
     -4.15408     -0.00000     -2.01790         0.000359      0.000000      0.012591
     -8.30816     -0.00000     -2.01790         0.000355      0.000000      0.022087
    -12.46225     -0.00000     -2.01790        -0.002868      0.000000      0.014161
     -8.30816      4.15408      5.00915         0.000635     -0.001602      0.013384
    -12.46225      4.15408      5.00915        -0.000566      0.000309      0.013832
     -8.30816      4.15408     -2.01790         0.000635      0.001602      0.013384
     -4.15408      4.15408      5.00915        -0.000566     -0.000309      0.013832
     -6.23112      6.23112      8.52267        -0.001101      0.000799      0.020548
    -10.38520      6.23112      8.52267         0.000748      0.001059      0.016189
     -6.23112      6.23112      1.49562         0.002830     -0.002002      0.013431
    -10.38520      6.23112      1.49562        -0.002091     -0.002911      0.017559
     -6.23112      2.07704      1.49562        -0.001101     -0.000799      0.020548
    -10.38520      2.07704      1.49562         0.000748     -0.001059      0.016189
    -14.53929      2.07704      1.49562         0.002830      0.002002      0.013431
     -2.07704      2.07704      1.49562        -0.002091      0.002911      0.017559
    -10.38520      2.07704      5.53143         0.002803     -0.002024     -0.015191
     -6.23112      2.07704     -1.49562         0.000723      0.001039     -0.012406
    -10.38520      2.07704     -1.49562        -0.001091      0.000767     -0.008061
     -6.23112      2.07704      5.53143        -0.001967     -0.002751     -0.011202
    -10.38520      6.23112      5.53143        -0.001091     -0.000767     -0.008061
    -14.53929      6.23112      5.53143        -0.001967      0.002751     -0.011202
     -2.07704      6.23112      5.53143         0.002803      0.002024     -0.015191
     -6.23112      6.23112      5.53143         0.000723     -0.001039     -0.012406
     -8.30816      0.00000      2.01790         0.000325     -0.000000     -0.006555
    -12.46225      0.00000      2.01790         0.000359     -0.000000     -0.016068
     -8.30816     -0.00000     -5.00915         0.034732     -0.000000     -0.183420
     -4.15408      0.00000      2.01790        -0.002860     -0.000000     -0.014490
     -8.30816      4.15408      2.01790         0.000616     -0.001624     -0.015282
    -12.46225      4.15408      2.01790        -0.000584     -0.000326     -0.014799
     -8.30816      4.15408      9.04495         0.000616      0.001624     -0.015282
     -4.15408      4.15408      2.01790        -0.000584      0.000326     -0.014799
     -8.29289      0.00000      7.01413        -0.083487      0.000000      0.379099
     -4.15408      0.00000      0.00000         0.006895      0.000000      0.003660
     -8.30816      0.00000      0.00000        -0.000209     -0.000000     -0.013561
    -12.46225      0.00000      0.00000         0.007159      0.000000      0.003815
     -8.30816      4.15408      7.02705        -0.001485     -0.000016      0.003744
     -4.15408      4.15408      0.00000         0.001239     -0.001003      0.001516
     -8.30816      4.15408      0.00000        -0.001485      0.000016      0.003744
     -4.15408      4.15408      7.02705         0.001239      0.001003      0.001516
     -6.23112      6.23112     10.54058         0.006187     -0.006406     -0.016820
     -2.07704      6.23112      3.51353        -0.004856     -0.004660     -0.003611
     -6.23112      6.23112      3.51353        -0.004891      0.004716     -0.003616
    -10.38520      6.23112      3.51352         0.006183      0.006337     -0.016650
     -6.23112      2.07704      3.51353         0.006187      0.006406     -0.016820
    -10.38520      2.07704      3.51353        -0.004856      0.004660     -0.003611
     -6.23112      2.07704     -3.51353        -0.004891     -0.004716     -0.003616
     -2.07704      2.07704      3.51353         0.006183     -0.006337     -0.016650
 -----------------------------------------------------------------------------------
    total drift:                               -0.000900     -0.000000     -0.000099
```

## Frequencies at the wave vectors that the supercell holds, in THz

(0.500, 0.500, 0.000): 1.07 1.75 2.34 2.43 3.85 5.89 7.36 14.59 14.83

(−0.250, −0.250, 0.500): 1.38 1.53 2.17 3.15 3.37 6.61 6.66 14.74 15.50

(0.000, 0.500, −0.250): 1.54 1.82 2.06 3.13 3.27 6.50 7.07 14.66 14.85

(0.000, 0.000, 0.500): 2.06 2.06 2.40 2.40 2.81 7.02 7.02 15.24 15.73

Further known sources of error: the phonons' missing dipole–dipole term.
